# The study of a defect for S1: Ag4B2OF8

Its self-consistent runs, the preliminary ones and those for corrections included. Energies and band edges depend on the cutoff and k-points, and different programs and functionals share no zero. A gap that is reported also takes in k-points off these meshes
| Program | Functional | Cutoff (eV) | Cell | Å³/atom | k-points | Energy (eV) | Band edges on its mesh (eV) | Pressure (GPa) | Largest force (eV/Å) |
| --- | --- | --- | --- | --- | --- | --- | --- | --- | --- |
| Our DFT code | r2scan+rvv10 | 500 | Ag8B4O2F16 | 12.486 | 12 | −75539.56147 | 7.0247 8.5285 | −0.113 | 0.0752 |
| Our DFT code | r2scan+rvv10 | 500 | Ag8B4O2F16 | 12.478 | 12 | −75539.56317 | 7.0458 8.5397 | −0.001 | 0.0003 |
| Our DFT code | r2scan+rvv10 | 500 | Ag8B4O2F16 | 12.478 | 38 | −75539.56318 | 7.0315 8.5397 | −0.001 | 0.0002 |
| Our DFT code | r2scan (the frozen core as stored) | 500 | Ag8B4O2F16 | 12.478 | 12 | −75560.51430 | 7.0642 8.5975 | 1.339 | 0.0726 |
| Our DFT code | r2scan (the frozen core as stored) | 500 | Ag8B4O2F16 | 12.478 | 38 | −75560.51431 | 7.0467 8.5975 | 1.339 | 0.0726 |
| Our DFT code | r2scan (the frozen core as stored) | 500 | Ag8B4O2F16 | 12.478 | 38 | −75560.51431 | 7.0467 8.5975 |  |  |
| Our DFT code | hse06 (the frozen core as stored) | 500 | Ag8B4O2F16 | 12.478 | 9 | −75447.07869 | 6.2898 9.0109 |  |  |
| Our DFT code | r2scan (the frozen core as stored) | 500 | Ag8B4O2F16 | 12.478 | 20 | −75560.51431 | 7.0642 8.5975 | 1.339 | 0.0726 |
| VASP | r2scan | 420 | Ag8B4O2F16 | 12.478 | 20 | −322.40228 |  | −2.872 | 0.1915 |
| VASP | r2scan+rvv10 | 420 | Ag8B4O2F16 | 12.478 | 20 | −314.89638 |  | −4.180 | 0.2293 |
| Our DFT code | r2scan | 500 | Ag8B4O2F16 | 12.478 | 12 | −75560.50772 | 7.0673 8.6000 | 1.377 | 0.0627 |
| Our DFT code | r2scan | 500 | Ag8B4O2F16 | 12.478 | 38 | −75560.50774 | 7.0499 8.6000 | 1.377 | 0.0628 |
| Our DFT code | r2scan | 500 | Ag8B4O2F16 | 12.478 | 12 | −75560.50772 | 7.0673 8.6000 |  |  |
| Our DFT code | r2scan | 500 | Ag8B4O2F16 | 12.478 | 17 | −75560.50783 | 7.0498 8.6000 |  |  |
| VASP | r2scan+rvv10 | 420 | Ag1 | 17.278 | 104 | −21.03347 |  | −1.804 | 0.0000 |
| VASP | r2scan+rvv10 | 420 | B12 | 7.224 | 32 | −87.84934 |  | 0.041 | 0.0627 |
| VASP | r2scan+rvv10 (spin) | 420 | O2 | 764.940 | 1 | −11.34130 |  | −0.025 | 1.5171 |
| Our DFT code | r2scan+rvv10 (spin) | 500 | Ag2F1 | 14.834 | 31 | −16013.42476 |  | −1.938 | 0.1525 |
| Our DFT code | r2scan+rvv10 | 500 | Ag2F1 | 14.502 | 50 | −16013.42735 |  | 0.021 | 0.0192 |
| Our DFT code | r2scan+rvv10 (spin) | 420 | Ag2F1 | 14.502 | 100 | −16013.42838 |  | −0.013 | 0.0201 |
| Our DFT code | r2scan+rvv10 | 420 | Ag2F1 | 14.502 | 100 | −16013.42838 |  | −0.023 | 0.0136 |
| Our DFT code | r2scan+rvv10 (spin) | 420 | Ag4F2 | 14.502 | 134 | −32026.85676 |  | −0.013 | 0.0215 |
| Our DFT code | r2scan+rvv10 | 500 | Ag2F1 | 14.502 | 564 | −16013.44363 |  | −0.039 | 0.0194 |
| Our DFT code | r2scan+rvv10 (spin) | 420 | Ag2F1 | 14.502 | 100 | −16012.21775 |  | 2.422 | 0.0049 |
| Our DFT code | r2scan+rvv10 (spin) | 500 | Ag4O4 | 13.552 | 28 | −32672.83691 | 11.3454 11.5753 | −1.983 | 0.1162 |
| Our DFT code | r2scan+rvv10 | 500 | Ag4O4 | 13.181 | 28 | −32672.85927 | 11.8940 12.1087 | 0.150 | 0.0118 |
| Our DFT code | r2scan+rvv10 | 500 | Ag4O4 | 13.181 | 118 | −32672.85632 | 11.8952 12.0523 | 0.158 | 0.0086 |
| Our DFT code | r2scan+rvv10 | 500 | Ag4O4 | 13.181 | 100 | −32672.85623 | 11.8952 12.0347 | 0.158 | 0.0086 |
| Our DFT code | r2scan+rvv10 (spin) | 420 | Ag4O4 | 13.181 | 39 | −32672.49063 |  | 1.102 | 0.3956 |
| Our DFT code | r2scan+rvv10 | 420 | Ag4O4 | 13.181 | 39 | −32672.82127 | 11.8957 12.1129 | 0.184 | 0.0079 |
| Our DFT code | r2scan+rvv10 (spin) | 500 | Ag4B4F16 | 11.825 | 12 | −43998.84650 | 4.1998 7.8505 | −1.244 | 0.0607 |
| Our DFT code | r2scan+rvv10 | 500 | Ag4B4F16 | 11.391 | 10 | −43998.90793 | 4.7694 8.4116 | 0.079 | 0.0386 |
| Our DFT code | r2scan+rvv10 | 500 | Ag4B4F16 | 11.400 | 10 | −43998.90860 | 4.7611 8.3976 | 0.014 | 0.0025 |
| Our DFT code | r2scan+rvv10 | 500 | Ag4B4F16 | 11.400 | 36 | −43998.90863 | 4.7611 8.3976 | 0.015 | 0.0025 |
| Our DFT code | r2scan+rvv10 (spin) | 500 | Ag6B12O24 | 9.866 | 8 | −61147.13118 | 7.4090 7.4564 | −1.535 | 0.3052 |
| Our DFT code | r2scan+rvv10 (spin) | 500 | Ag6B12O24 | 9.763 | 9 | −61147.18673 | 7.6326 7.7564 | −0.016 | 0.0275 |
| Our DFT code | r2scan+rvv10 (spin) | 500 | Ag6B12O24 | 9.763 | 31 | −61147.18692 | 7.6319 7.7562 | −0.017 | 0.0278 |
| Our DFT code | r2scan+rvv10 | 420 | Ag6B12O24 | 9.763 | 9 | −61145.98240 |  | 0.297 | 0.2183 |
| Our DFT code | r2scan+rvv10 (spin) | 420 | Ag6B12O24 | 9.763 | 9 | −61147.05362 | 7.6327 7.7555 | −0.010 | 0.0270 |
| Our DFT code | r2scan+rvv10 (spin) | 420 | Ag6B12O24 | 9.763 | 9 | −61147.03300 | 7.6701 7.7722 | −0.019 | 0.0312 |
| Our DFT code | r2scan+rvv10 (spin) | 420 | Ag6B12O24 | 9.763 | 15 | −61147.11231 | 7.5423 8.2736 | −0.028 | 0.0525 |
| Our DFT code | r2scan+rvv10 (spin) | 500 | Ag6B12O24 | 9.763 | 50 | −61147.24543 | 7.5444 8.2624 | −0.033 | 0.0524 |
| Our DFT code | r2scan+rvv10 (spin) | 500 | Ag5F4 | 14.809 | 25 | −41246.43460 |  | −2.077 | 0.1605 |
| Our DFT code | r2scan+rvv10 | 500 | Ag5F4 | 14.059 | 36 | −41246.52889 |  | −0.078 | 0.0221 |
| Our DFT code | r2scan+rvv10 (spin) | 420 | Ag5F4 | 14.059 | 69 | −41246.49918 |  | −0.047 | 0.0191 |
| Our DFT code | r2scan+rvv10 | 420 | Ag5F4 | 14.059 | 69 | −41246.49918 |  | −0.047 | 0.0193 |
| Our DFT code | r2scan+rvv10 (spin) | 420 | Ag5F4 | 14.059 | 69 | −41246.49918 |  | −0.048 | 0.0192 |
| Our DFT code | r2scan+rvv10 (spin) | 420 | Ag5F4 | 14.059 | 69 | −41246.49918 |  | −0.047 | 0.0193 |
| Our DFT code | r2scan+rvv10 (spin) | 420 | Ag10F8 | 14.059 | 73 | −82492.99807 |  | −0.052 | 0.0176 |
| Our DFT code | r2scan+rvv10 | 420 | Ag5F4 | 14.059 | 82 | −41246.49904 |  | −0.047 | 0.0179 |
| Our DFT code | r2scan+rvv10 (spin) | 420 | Ag5F4 | 14.059 | 69 | −41246.49918 |  | −0.047 | 0.0192 |
| Our DFT code | r2scan+rvv10 | 500 | Ag5F4 | 14.059 | 205 | −41246.53405 |  | −0.074 | 0.0206 |
| Our DFT code | r2scan+rvv10 (spin) | 420 | Ag5F4 | 14.059 | 69 | −41245.81214 |  | 0.339 | 0.3075 |
| Our DFT code | r2scan+rvv10 (spin) | 500 | Ag12B12O12F24 | 11.989 | 8 | −119378.90548 | 5.5383 8.2747 | −2.372 | 0.1369 |
| Our DFT code | r2scan+rvv10 | 500 | Ag12B12O12F24 | 11.348 | 6 | −119379.32056 | 6.4139 9.1197 | −0.014 | 0.0217 |
| Our DFT code | r2scan+rvv10 | 500 | Ag12B12O12F24 | 11.348 | 21 | −119379.32053 | 6.4172 9.1197 | −0.013 | 0.0217 |

Its other runs
| Program | Run | Functional | Cutoff or basis | Atoms | k-mesh | Charge | Energy (eV) | Levels round the gap (eV) |
| --- | --- | --- | --- | --- | --- | --- | --- | --- |
| VASP | supercell | pbesol | 420 eV | 120 | one point |  | −600.63602 | 2.473 2.474 3.893 4.645 |
| VASP | supercell | pbesol | 420 eV | 121 | one point | +1 | −605.32650 | 2.461 2.522 3.653 4.415 |
| VASP | supercell | pbesol | 420 eV | 121 | one point | +1 | −605.49432 | 2.578 2.605 3.733 4.326 |
| VASP | supercell | pbesol | 420 eV | 121 | one point | +3 | −610.11918 | 2.221 2.286 2.308 3.578 |
| VASP | supercell | pbesol | 420 eV | 121 | one point | +3 | −610.08976 | 2.282 2.296 2.320 3.615 |
| VASP | supercell | pbesol | 420 eV | 121 | one point | -1 | −597.98375 | 2.608 3.669 4.358 4.565 |
| VASP | supercell | pbesol | 420 eV | 121 | one point | -1 | −599.00266 | 2.563 2.704 3.972 4.442 |
| VASP | supercell | pbesol | 420 eV | 121 | one point |  | −602.05367 | 2.635 3.129 4.183 4.796; 2.643 2.647 3.263 4.209 |
| VASP | supercell | pbesol | 420 eV | 121 | one point |  | −601.67250 | 2.555 3.641 4.383 4.550; 2.509 2.571 3.694 4.428 |
| VASP | supercell | pbesol | 420 eV | 121 | one point | +2 | −608.04192 | 2.396 2.402 3.702 4.322; 2.398 2.432 2.491 3.715 |
| VASP | supercell | r2scan+rvv10 | 420 eV | 120 | one point |  | −1259.69099 | 2.224 2.292 4.059 4.831 |
| VASP | supercell | r2scan+rvv10 | 420 eV | 121 | one point | +1 | −1282.47932 | 2.383 2.407 3.901 4.539 |
| VASP | supercell | r2scan+rvv10 | 420 eV | 121 | one point | -1 | −1274.61628 | 2.419 3.822 4.533 4.739 |
| VASP | supercell | r2scan+rvv10 | 420 eV | 121 | one point |  | −1278.72124 | 2.481 3.203 4.367 4.995; 2.434 2.499 3.468 4.409 |
